# Local structure and the atoms' vibrations: MnAsTe4F, polymorph S6

The nominal charges in MnAsTe4F are Mn +4, As +5, Te -2 and F -1.

Local structure and the atoms' vibrations of polymorph S6: near contacts, from the learned potential's harmonic phonons
| Pair | Contacts in the primitive cell | Mean length (Å) | Static variance (Å²) | Thermal σ² at 20 K (Å²) | At 300 K | Range of lengths (Å) | Range of σ² at 300 K |
| --- | --- | --- | --- | --- | --- | --- | --- |
| Mn–F | 18 | 2.139 | 0.0013 | 0.0042 | 0.0078 | 2.098 to 2.209 | 0.0061 to 0.0114 |
| Mn–Te | 18 | 2.954 | 0.0098 | 0.0035 | 0.0137 | 2.838 to 3.237 | 0.0084 to 0.0340 |
| As–As | 1 | 2.493 | 0.0000 | 0.0020 | 0.0041 | 2.493 to 2.493 | 0.0041 to 0.0041 |
| Te–As | 26 | 2.864 | 0.0366 | 0.0036 | 0.0213 | 2.586 to 3.204 | 0.0037 to 0.0754 |
| Te–Te | 13 | 2.881 | 0.0020 | 0.0021 | 0.0081 | 2.787 to 2.925 | 0.0050 to 0.0110 |

The atoms' vibrations in S6, where β is the reduced partition function ratio for a nominal isotope one unit heavier than the element's mean mass
| Element | Kinetic energy at 300 K (meV) | Mean force constant (N/m) | 1000 ln β per mass unit at 300 K | At 600 K |
| --- | --- | --- | --- | --- |
| F | 43.91 | 80 | 9.93 | 2.56 |
| Mn | 40.96 | 97 | 1.51 | 0.38 |
| As | 40.34 | 94 | 0.79 | 0.20 |
| Te | 39.53 | 77 | 0.23 | 0.06 |

Limits and warnings
The motion is harmonic, so the peaks are symmetric. These values have no error bar of their own.
With the force constants interpolated between the supercell's own wave vectors, S6 has imaginary modes down to 0.38i THz, which are left out of any sum that meets them. At q = (−1/2, 0, −1/2) in the conventional cell's reciprocal axes, interpolation gives 0.38i THz, and a supercell that holds that wave vector gives 0.07i THz. That is too slight to show an instability. False softness tends to overstate the atoms' thermal motion, and makes other values that hang on the lowest modes less sure.
The potential has no spins, so magnetic order, its heat capacity and its coupling to the lattice are left out.
In S6 49% of the rms force at 600 K isn't harmonic, so its values at that temperature and above are rough.
For Mn in S6 40% of the rms force isn't harmonic at 300 K, so that element's motion is rough from there.
No separate long-range electric term is added to the phonons, so the splitting of longitudinal from transverse optical modes is missing at Γ and rough near it.

Wall time and hardware
The phonons, the pair distributions and the neutron spectra together, in the learned potential, for S6 (42 atoms in the cell): 19 s on one H100 and 20 CPU cores, both shared with up to five other calculations.
